# A search for the first reaction for F2-1: NaZn6Cu6Ag5I24

Its self-consistent runs, the preliminary ones and those for corrections included. Energies and band edges depend on the cutoff and k-points, and different programs and functionals share no zero
| Program | Functional | Cutoff (eV) | Cell | Å³/atom | k-points | Energy (eV) | Pressure (GPa) | Largest force (eV/Å) |
| --- | --- | --- | --- | --- | --- | --- | --- | --- |
| VASP | r2scan+rvv10 (spin) | 500 | Ag4I4 | 34.133 | 8 | −174.39023 |  | 0.0677 |
| VASP | r2scan+rvv10 | 600 | Ag4I4 | 32.146 | 4 | −174.52116 | 0.008 | 0.0123 |
| VASP | r2scan+rvv10 | 600 | Ag4I4 | 32.146 | 16 | −174.55678 | −0.103 | 0.0193 |
| VASP | r2scan+rvv10 (spin) | 500 | Cu4I5 | 29.378 | 6 | −165.82488 |  | 0.0361 |
| VASP | r2scan+rvv10 | 600 | Cu4I5 | 28.628 | 9 | −165.85680 | 0.071 | 0.0011 |
| VASP | r2scan+rvv10 (spin) | 500 | Cu4I5 | 28.628 | 11 | −165.85617 |  | 0.0046 |
| VASP | r2scan+rvv10 | 500 | Cu4I5 | 28.628 | 11 | −165.85617 |  | 0.0046 |
| VASP | r2scan+rvv10 (spin) | 500 | Cu4I5 | 28.628 | 18 | −165.85475 |  | 0.0070 |
| VASP | r2scan+rvv10 | 600 | Cu4I5 | 28.628 | 31 | −165.84514 | −0.146 | 0.0064 |
| VASP | r2scan+rvv10 (spin) | 500 | Na1I1 | 33.328 | 8 | −30.57455 |  | 0.0000 |
| VASP | r2scan+rvv10 | 600 | Na1I1 | 32.666 | 8 | −30.57721 | 0.014 | 0.0000 |
| VASP | r2scan+rvv10 | 600 | Na1I1 | 32.666 | 20 | −30.58270 | −0.016 | 0.0000 |
| VASP | r2scan+rvv10 (spin) | 500 | Zn16I32 | 40.875 | 3 | −946.56998 |  | 0.0246 |
| VASP | r2scan+rvv10 | 600 | Zn16I32 | 36.972 | 3 | −947.02757 | 0.019 | 0.0020 |
| VASP | r2scan+rvv10 | 600 | Zn16I32 | 36.972 | 5 | −947.13547 | −0.045 | 0.0117 |
| VASP | r2scan+rvv10 (spin) | 500 | Cu5I7 | 30.752 | 8 | −225.59330 |  | 0.0326 |
| VASP | r2scan+rvv10 | 600 | Cu5I7 | 29.377 | 11 | −225.70404 | 0.020 | 0.0040 |
| VASP | r2scan+rvv10 (spin) | 500 | Cu5I7 | 29.377 | 18 | −225.70570 |  | 0.0212 |
| VASP | r2scan+rvv10 | 500 | Cu5I7 | 29.377 | 18 | −225.70570 |  | 0.0212 |
| VASP | r2scan+rvv10 (spin) | 500 | Cu5I7 | 29.377 | 18 | −225.70570 |  | 0.0211 |
| VASP | r2scan+rvv10 (spin) | 500 | Cu5I7 | 29.377 | 26 | −225.70362 |  | 0.0224 |
| VASP | r2scan+rvv10 (spin) | 500 | Cu5I7 | 29.377 | 18 | −225.70570 |  | 0.0213 |
| VASP | r2scan+rvv10 | 600 | Cu5I7 | 29.377 | 50 | −225.67132 | −0.059 | 0.0172 |
| VASP | r2scan+rvv10 (spin) | 500 | Zn2O2 | 11.788 | 21 | −35.15906 |  | 0.0176 |
| VASP | r2scan+rvv10 | 600 | Zn2O2 | 11.757 | 10 | −35.15202 | −0.087 | 0.0009 |
| VASP | r2scan+rvv10 | 600 | Zn2O2 | 11.757 | 48 | −35.15797 | −0.015 | 0.0007 |
| VASP | r2scan+rvv10 (spin) | 500 | Cu3I4 | 29.843 | 4 | −130.52429 |  | 0.0013 |
| VASP | r2scan+rvv10 | 600 | Cu3I4 | 29.059 | 8 | −130.57113 | −0.020 | 0.0065 |
| VASP | r2scan+rvv10 (spin) | 500 | Cu3I4 | 29.059 | 10 | −130.52433 |  | 0.0028 |
| VASP | r2scan+rvv10 | 500 | Cu3I4 | 29.059 | 10 | −130.52428 |  | 0.0025 |
| VASP | r2scan+rvv10 (spin) | 500 | Cu3I4 | 29.059 | 18 | −130.52384 |  | 0.0033 |
| VASP | r2scan+rvv10 (spin) | 500 | Cu6I8 | 29.059 | 13 | −261.07779 |  | 0.0092 |
| VASP | r2scan+rvv10 | 500 | Cu3I4 | 29.059 | 14 | −130.53471 |  | 0.0089 |
| VASP | r2scan+rvv10 | 600 | Cu3I4 | 29.059 | 19 | −130.52754 | 0.071 | 0.0033 |
| VASP | r2scan+rvv10 (spin) | 500 | Cu2I3 | 31.712 | 12 | −95.08867 |  | 0.0472 |
| VASP | r2scan+rvv10 | 600 | Cu2I3 | 29.977 | 15 | −95.14083 | −0.052 | 0.0041 |
| VASP | r2scan+rvv10 (spin) | 500 | Cu2I3 | 29.977 | 26 | −95.10601 |  | 0.0179 |
| VASP | r2scan+rvv10 | 500 | Cu2I3 | 29.977 | 26 | −95.10600 |  | 0.0178 |
| VASP | r2scan+rvv10 (spin) | 500 | Cu2I3 | 29.977 | 26 | −95.10600 |  | 0.0184 |
| VASP | r2scan+rvv10 (spin) | 500 | Cu4I6 | 29.977 | 24 | −190.24060 |  | 0.0229 |
| VASP | r2scan+rvv10 | 500 | Cu2I3 | 29.977 | 30 | −95.12100 |  | 0.0207 |
| VASP | r2scan+rvv10 | 600 | Cu2I3 | 29.977 | 65 | −95.11472 | 0.001 | 0.0190 |
| VASP | r2scan+rvv10 (spin) | 500 | Ag2Cu1I4 | 34.279 | 6 | −146.81069 |  | 0.0278 |
| VASP | r2scan+rvv10 | 600 | Ag2Cu1I4 | 32.474 | 8 | −146.96650 | 0.008 | 0.0041 |
| VASP | r2scan+rvv10 (spin) | 500 | Ag2Cu1I4 | 32.474 | 14 | −146.84738 |  | 0.0142 |
| VASP | r2scan+rvv10 | 500 | Ag2Cu1I4 | 32.474 | 14 | −146.84738 |  | 0.0141 |
| VASP | r2scan+rvv10 (spin) | 500 | Ag2Cu1I4 | 32.474 | 14 | −146.84738 |  | 0.0141 |
| VASP | r2scan+rvv10 | 600 | Ag2Cu1I4 | 32.474 | 34 | −146.89039 | 0.157 | 0.0165 |
| VASP | r2scan+rvv10 (spin) | 500 | Na8Zn4I16 | 37.502 | 4 | −481.11372 |  | 0.0636 |
| VASP | r2scan+rvv10 | 600 | Na8Zn4I16 | 36.191 | 3 | −481.19789 | 0.016 | 0.0115 |
| VASP | r2scan+rvv10 | 600 | Na8Zn4I16 | 36.191 | 10 | −481.23079 | 0.034 | 0.0096 |
| VASP | r2scan+rvv10 (spin) | 500 | Ag1Cu2I4 | 32.430 | 6 | −138.62891 |  | 0.0286 |
| VASP | r2scan+rvv10 (spin) | 600 | Ag1Cu2I4 | 31.430 | 9 | −138.68207 | 0.044 | 0.0085 |
| VASP | r2scan+rvv10 (spin) | 600 | Ag1Cu2I4 | 31.420 | 9 | −138.68200 | 0.045 | 0.0086 |
| VASP | r2scan+rvv10 (spin) | 500 | Ag1Cu2I4 | 31.430 | 18 | −138.63772 |  | 0.0137 |
| VASP | r2scan+rvv10 | 500 | Ag1Cu2I4 | 31.430 | 18 | −138.63708 |  | 0.0136 |
| VASP | r2scan+rvv10 (spin) | 500 | Ag1Cu2I4 | 31.430 | 18 | −138.63775 |  | 0.0147 |
| VASP | r2scan+rvv10 (spin) | 500 | Ag1Cu2I4 | 31.430 | 27 | −138.63770 |  | 0.0141 |
| VASP | r2scan+rvv10 | 600 | Ag1Cu2I4 | 31.430 | 30 | −138.66094 | 0.042 | 0.0147 |
| VASP | r2scan+rvv10 (spin) | 500 | Na5Ag1I6 | 32.169 | 8 | −196.36144 |  | 0.0182 |
| VASP | r2scan+rvv10 | 600 | Na5Ag1I6 | 31.801 | 5 | −196.37159 | −0.005 | 0.0077 |
| VASP | r2scan+rvv10 | 600 | Na5Ag1I6 | 31.801 | 24 | −196.39934 | −0.009 | 0.0075 |
| VASP | r2scan+rvv10 (spin) | 500 | Zn2Ag4I8 | 36.475 | 6 | −292.67500 |  | 0.0363 |
| VASP | r2scan+rvv10 | 600 | Zn2Ag4I8 | 35.125 | 5 | −292.78993 | 0.015 | 0.0084 |
| VASP | r2scan+rvv10 | 600 | Zn2Ag4I8 | 35.125 | 16 | −292.85668 | −0.081 | 0.0192 |
| VASP | r2scan+rvv10 (spin) | 500 | Cu2Ag1I4 | 32.315 | 6 | −138.67327 |  | 0.0422 |
| VASP | r2scan+rvv10 | 600 | Cu2Ag1I4 | 31.028 | 8 | −138.78352 | 0.069 | 0.0061 |
| VASP | r2scan+rvv10 (spin) | 500 | Cu2Ag1I4 | 31.028 | 14 | −138.68387 |  | 0.0202 |
| VASP | r2scan+rvv10 | 500 | Cu2Ag1I4 | 31.028 | 14 | −138.68387 |  | 0.0199 |
| VASP | r2scan+rvv10 (spin) | 500 | Cu2Ag1I4 | 31.028 | 14 | −138.68387 |  | 0.0207 |
| VASP | r2scan+rvv10 (spin) | 500 | Cu2Ag1I4 | 31.028 | 14 | −138.68387 |  | 0.0208 |
| VASP | r2scan+rvv10 | 600 | Cu2Ag1I4 | 31.028 | 34 | −138.70483 | 0.188 | 0.0135 |
